# Powder patterns and thermal motion: Sc2Ti3Si3H30, polymorph S170

DFT here is VASP in r²SCAN+rVV10.

The nominal charges in Sc2Ti3Si3H30 are Sc +3, Ti +4, Si +4 and H -1.

Conventional cell of polymorph S170 in DFT, without thermal expansion
| Space group | a (Å) | b | c | α (°) | β | γ |
| --- | --- | --- | --- | --- | --- | --- |
| P1 | 3.258 | 5.236 | 26.364 | 93.0 | 90.5 | 90.1 |

Its highest X-ray peaks from 2θ = 3.1° to 70°, simulated for a wavelength of 1.5406 Å and lines 0.12° wide, each given by the reflection that adds the most at its top
| h k l | d (Å) | 2θ (°) | Peak's height (highest = 100) |
| --- | --- | --- | --- |
| 0 0 1 | 26.327 | 3.35 | 100 |
| 0 0 2 | 13.163 | 6.71 | 7 |
| 1 1 0 | 2.763 | 32.38 | 1 |
| 0 1 8 | 2.722 | 32.88 | 0 |
| 0 1 10 | 2.303 | 39.07 | 0 |
| 0 2 6 | 2.196 | 41.07 | 0 |

Limits and warnings
Texture, absorption, anomalous scattering and diffuse scattering are left out.
The peaks' angles have no error bar, since the learned potential's relaxed structure is too far from DFT's for their lines to be compared.
No thermal factors or expansion could be calculated for S170, since too many of its interpolated phonons in the learned potential are imaginary.
Ordinary hydrogen gives neutrons a large incoherent background, and the deuteride's strengths would differ.
